# The removal of an element for F2-1: SrMnAg2I8

Its self-consistent runs, the preliminary ones and those for corrections included. Energies and band edges depend on the cutoff and k-points, and different programs and functionals share no zero
| Program | Functional | Cutoff (eV) | Cell | Å³/atom | k-points | Energy (eV) | Pressure (GPa) | Largest force (eV/Å) |
| --- | --- | --- | --- | --- | --- | --- | --- | --- |
| VASP | r2scan+rvv10 (spin) | 500 | Sr2Mn2I16 | 50.593 | 4 | −474.68439 |  | 0.3602 |
| VASP | r2scan+rvv10 (spin) | 600 | Sr2Mn2I16 | 40.868 | 14 | −475.62309 | −0.052 | 0.6535 |
| VASP | r2scan+rvv10 (spin) | 600 | Sr2Mn2I16 | 40.921 | 15 | −475.82266 | 0.005 | 0.0122 |
| VASP | r2scan+rvv10 (spin) | 500 | Sr2Mn2I16 | 43.161 | 5 | −474.02347 |  | 0.6208 |
| VASP | r2scan+rvv10 (spin) | 600 | Sr2Mn2I16 | 40.107 | 6 | −475.56963 | −0.004 | 0.0558 |
| VASP | r2scan+rvv10 (spin) | 600 | Sr2Mn2I16 | 40.597 | 7 | −475.82443 | −0.007 | 0.0357 |
| VASP | r2scan+rvv10 (spin) | 600 | Sr2Mn2I16 | 40.599 | 7 | −475.82538 | −0.001 | 0.0143 |
| VASP | r2scan+rvv10 (spin) | 600 | Sr2Mn2I16 | 40.875 | 18 | −475.84042 | −0.002 | 0.0065 |
| VASP | r2scan+rvv10 (spin) | 500 | Sr2Mn2I16 | 40.921 | 11 | −475.78720 |  | 0.0697 |
| VASP | r2scan+rvv10 (spin) | 500 | Sr2Mn2I16 | 40.921 | 11 | −475.78434 |  | 0.0125 |
| VASP | r2scan+rvv10 (spin) | 500 | Sr4Mn4I32 | 40.921 | 7 | −951.56608 |  | 0.0694 |
| VASP | r2scan+rvv10 (spin) | 500 | Sr2Mn2I16 | 40.921 | 14 | −475.78317 |  | 0.0133 |
| VASP | r2scan+rvv10 (spin) | 500 | Sr4Mn4I32 | 40.921 | 10 | −951.58081 |  | 0.0711 |
| VASP | r2scan+rvv10 (spin) | 500 | Sr2Mn2I16 | 40.921 | 19 | −475.78362 |  | 0.0151 |
| VASP | r2scan+rvv10 (spin) | 500 | Sr4Mn4I32 | 40.921 | 7 | −951.58610 |  | 0.0621 |
| VASP | r2scan+rvv10 (spin) | 500 | Sr4Mn4I32 | 40.921 | 10 | −951.57754 |  | 0.0671 |
| VASP | r2scan+rvv10 (spin) | 500 | Sr2Mn2I16 | 40.921 | 20 | −475.78493 |  | 0.0154 |
| VASP | r2scan+rvv10 (spin) | 500 | Sr4Mn4I32 | 40.921 | 6 | −951.57549 |  | 0.0703 |
| VASP | r2scan+rvv10 (spin) | 500 | Sr4Mn4I32 | 40.921 | 7 | −951.58701 |  | 0.0647 |
| VASP | r2scan+rvv10 (spin) | 500 | Sr2Mn2I16 | 40.921 | 14 | −475.78480 |  | 0.0145 |
| VASP | r2scan+rvv10 (spin) | 500 | Sr4Mn4I32 | 40.921 | 7 | −951.58520 |  | 0.0649 |
| VASP | r2scan+rvv10 (spin) | 500 | Sr4Mn4I32 | 40.921 | 7 | −951.58647 |  | 0.0632 |
| VASP | r2scan+rvv10 (spin) | 600 | Sr2Mn2I16 | 40.939 | 36 | −475.82410 | −0.013 | 0.0043 |
| VASP | r2scan+rvv10 (spin) | 600 | Sr2Mn2I16 | 41.008 | 10 | −475.83693 | 0.002 | 0.0049 |
| VASP | r2scan+rvv10 (spin) | 600 | Sr4Mn4I32 | 41.058 | 7 | −951.68473 | 0.001 | 0.0048 |
| VASP | r2scan+rvv10 (spin) | 600 | Sr2Mn2I16 | 41.027 | 36 | −475.83578 | −0.003 | 0.0026 |
| VASP | r2scan+rvv10 (spin) | 600 | Sr4Mn4I32 | 41.076 | 20 | −951.68435 | −0.006 | 0.0028 |
| VASP | r2scan+rvv10 (spin) | 600 | Sr2Mn2I16 | 40.945 | 36 | −475.82394 | −0.014 | 0.0042 |
| VASP | r2scan+rvv10 (spin) | 500 | Sr2Mn2I16 | 40.875 | 10 | −475.74447 |  | 0.1358 |
| VASP | r2scan+rvv10 (spin) | 500 | Sr2Mn2I16 | 40.875 | 10 | −475.79740 |  | 0.0165 |
| VASP | r2scan+rvv10 (spin) | 500 | Sr4Mn4I32 | 40.875 | 6 | −951.61134 |  | 0.0775 |
| VASP | r2scan+rvv10 (spin) | 500 | Sr4Mn4I32 | 40.875 | 6 | −951.49119 |  | 0.1030 |
| VASP | r2scan+rvv10 (spin) | 500 | Sr4Mn4I32 | 40.875 | 6 | −951.61436 |  | 0.0688 |
| VASP | r2scan+rvv10 (spin) | 500 | Sr2Mn2I16 | 40.875 | 10 | −475.79970 |  | 0.0150 |
| VASP | r2scan+rvv10 (spin) | 500 | Sr4Mn4I32 | 40.875 | 5 | −951.59441 |  | 0.0162 |
| VASP | r2scan+rvv10 (spin) | 500 | Sr4Mn4I32 | 40.875 | 6 | −951.61697 |  | 0.0731 |
| VASP | r2scan+rvv10 (spin) | 500 | Sr2Mn2I16 | 40.875 | 10 | −475.79993 |  | 0.0161 |
| VASP | r2scan+rvv10 (spin) | 500 | Sr4Mn4I32 | 40.875 | 6 | −951.60925 |  | 0.0726 |
| VASP | r2scan+rvv10 (spin) | 500 | Sr2Mn2I16 | 40.875 | 10 | −475.79783 |  | 0.0157 |
| VASP | r2scan+rvv10 (spin) | 500 | Sr4Mn4I32 | 40.875 | 6 | −951.59084 |  | 0.0189 |
| VASP | r2scan+rvv10 (spin) | 500 | Sr2Mn2I16 | 40.875 | 11 | −475.79906 |  | 0.0181 |
| VASP | r2scan+rvv10 (spin) | 500 | Sr4Mn4I32 | 40.875 | 5 | −951.60461 |  | 0.0154 |
| VASP | r2scan+rvv10 (spin) | 500 | Sr2Mn2I16 | 40.875 | 10 | −475.80397 |  | 0.0179 |
| VASP | r2scan+rvv10 (spin) | 500 | Sr4Mn4I32 | 40.875 | 6 | −951.49295 |  | 0.1111 |
| VASP | r2scan+rvv10 (spin) | 600 | Sr2Mn2I16 | 40.890 | 18 | −475.84047 | 0.001 | 0.0047 |
| VASP | r2scan+rvv10 (spin) | 600 | Sr4Mn4I32 | 40.818 | 6 | −951.71096 | 0.004 | 0.0044 |
| VASP | r2scan+rvv10 (spin) | 600 | Sr4Mn4I32 | 40.898 | 6 | −951.70011 | 0.002 | 0.0049 |
| VASP | r2scan+rvv10 (spin) | 600 | Sr4Mn4I32 | 40.886 | 14 | −951.70342 | −0.008 | 0.0060 |
| VASP | r2scan+rvv10 (spin) | 600 | Sr4Mn4I32 | 40.864 | 14 | −951.70279 | 0.014 | 0.0113 |
| VASP | r2scan+rvv10 (spin) | 600 | Sr2Mn2I16 | 40.843 | 26 | −475.84011 | 0.008 | 0.0073 |
| VASP | r2scan+rvv10 (spin) | 500 | Sr2Mn2I16 | 43.161 | 11 | −474.01305 |  | 0.6174 |
| VASP | r2scan+rvv10 (spin) | 500 | Sr2Mn2I16 | 43.161 | 11 | −473.99862 |  | 0.6162 |
| VASP | r2scan+rvv10 (spin) | 500 | Sr4Mn4I32 | 43.161 | 7 | −948.00546 |  | 0.5857 |
| VASP | r2scan+rvv10 (spin) | 500 | Sr2Mn2I16 | 43.161 | 14 | −474.02425 |  | 0.6169 |
| VASP | r2scan+rvv10 (spin) | 500 | Mn1I2 | 36.923 | 12 | −67.12734 |  | 0.0437 |
| VASP | r2scan+rvv10 (spin) | 600 | Mn1I2 | 33.829 | 7 | −67.17642 | −0.027 | 0.0048 |
| VASP | r2scan+rvv10 (spin) | 600 | Mn1I2 | 33.783 | 7 | −67.17637 | −0.005 | 0.0010 |
| VASP | r2scan+rvv10 (spin) | 500 | Mn2I4 | 33.783 | 13 | −134.33515 |  | 0.0160 |
| VASP | r2scan+rvv10 (spin) | 500 | Mn1I2 | 33.783 | 14 | −67.16608 |  | 0.0039 |
| VASP | r2scan+rvv10 (spin) | 500 | Mn1I2 | 33.783 | 12 | −67.16227 |  | 0.0032 |
| VASP | r2scan+rvv10 (spin) | 500 | Mn2I4 | 33.783 | 7 | −134.33690 |  | 0.0056 |
| VASP | r2scan+rvv10 (spin) | 500 | Mn2I4 | 33.783 | 16 | −134.33542 |  | 0.0162 |
| VASP | r2scan+rvv10 (spin) | 600 | Mn1I2 | 33.783 | 31 | −67.17980 | −0.011 | 0.0030 |
| VASP | r2scan+rvv10 (spin) | 500 | Sr4I8 | 43.413 | 6 | −296.23889 |  | 0.0494 |
| VASP | r2scan+rvv10 | 600 | Sr4I8 | 42.576 | 5 | −296.23438 | −0.005 | 0.0043 |
| VASP | r2scan+rvv10 | 600 | Sr4I8 | 42.576 | 15 | −296.26948 | −0.051 | 0.0083 |
| VASP | r2scan+rvv10 (spin) | 500 | Sr2Mn2I16 | 64.645 | 3 | −474.64438 |  | 0.1773 |
| VASP | r2scan+rvv10 (spin) | 600 | Sr2Mn2I16 | 42.896 | 4 | −475.63757 | −0.252 | 0.2839 |
| VASP | r2scan+rvv10 (spin) | 600 | Sr2Mn2I16 | 40.934 | 6 | −475.77956 | −0.007 | 0.0372 |
| VASP | r2scan+rvv10 (spin) | 500 | Sr2Mn2I16 | 40.886 | 5 | −475.70274 |  | 0.1031 |
| VASP | r2scan+rvv10 (spin) | 600 | Sr2Mn2I16 | 40.976 | 7 | −475.83247 | −0.021 | 0.0154 |
| VASP | r2scan+rvv10 (spin) | 600 | Sr2Mn2I16 | 40.976 | 28 | −475.83943 | −0.010 | 0.0183 |
| VASP | r2scan+rvv10 (spin) | 600 | Sr4Mn4I32 | 40.886 | 14 | −951.70342 | 0.076 | 0.0100 |
